# Powder patterns and thermal motion: Na4MnSiPt2Pb4CSeF36, polymorph S87

DFT here is VASP in r²SCAN+rVV10. “The potential” is a learned interatomic potential.

The nominal charges in Na4MnSiPt2Pb4CSeF36 are Na +1, Mn +4, Si +4, Pt +4, Pb +2, C +4, Se +4 and F -1.

Conventional cell of polymorph S87 in DFT, without thermal expansion
| Space group | a (Å) | b | c | α (°) | β | γ |
| --- | --- | --- | --- | --- | --- | --- |
| P1 | 9.251 | 9.608 | 9.756 | 99.3 | 118.1 | 106.8 |

Its highest X-ray peaks from 2θ = 3.1° to 70°, simulated for a wavelength of 1.5406 Å and lines 0.12° wide, each given by the reflection that adds the most at its top, and how far the learned potential's own cell would shift that
| h k l | d (Å) | 2θ (°) | Peak's height (highest = 100) | Shift in 2θ (°) |
| --- | --- | --- | --- | --- |
| 0 1 0 | 8.606 | 10.27 | 65 | −0.07 |
| 1 0 −1 | 8.090 | 10.93 | 100 | −0.08 |
| 0 1 −1 | 7.304 | 12.11 | 56 | −0.05 |
| −2 2 1 | 3.695 | 24.07 | 68 | −0.32 |
| 0 1 2 | 3.237 | 27.54 | 58 | −0.15 |
| 2 −1 1 | 3.132 | 28.48 | 63 | −0.32 |

Mean square displacements in S87 at 300 K, in the learned potential (Å²)
| C | F | Na | Si | Mn | Se | Pt | Pb |
| --- | --- | --- | --- | --- | --- | --- | --- |
| 0.1637 | 0.0694 | 0.0382 | 0.0312 | 0.0200 | 0.0287 | 0.0198 | 0.0255 |

Limits and warnings
Texture, absorption, anomalous scattering and diffuse scattering are left out.
No thermal expansion could be calculated for S87, so its cell is the static one, and a warm sample's lines would shift.
The neutron pattern is the nuclei's alone, with no magnetic lines.
With the force constants interpolated between the supercell's own wave vectors, S87 has imaginary modes down to 0.31i THz, which are left out of any sum that meets them. At q = (1/2, 0, 0) in the conventional cell's reciprocal axes, interpolation gives 0.31i THz, and a supercell that holds that wave vector gives 0.30i THz. So the potential has a weak instability there, and values that hang on the lowest modes are unsure.
In S87 86% of the rms force at 300 K isn't harmonic, so its values at that temperature and above are rough.
For F in S87 49% of the rms force isn't harmonic at 100 K, so that element's motion is rough from there.
No separate long-range electric term is added to the phonons, so the splitting of longitudinal from transverse optical modes is missing at Γ and rough near it.
Fluorescence from Mn would raise the background at this wavelength (copper Kα₁).
